# Charges and bonding: Cs16ScGaFeCoH28, polymorph S47

The nominal charges in Cs16ScGaFeCoH28 are Cs +1, Sc +3, Ga +3, Fe +3, Co +3 and H -1.

Charges and bonding of Cs16ScGaFeCoH28 in polymorph S47
Structure: S47 (P1), 48 atoms
Spins: parallel, as relaxed; U − J: Fe 1.5 eV, as calculated in VASP for this composition, chosen within the range tried to match HSE06's moment
Method: Bader basins of the density in r²SCAN+U with rVV10, by critic2

Bader charges (e) and basin volumes (Å³), as each element's mean (± is the change with lighter settings and to HSE06, and at least 0.01)
Cs: +0.77 ± 0.01, nominal charge +1, volume 39.8, sites from +0.75 to +0.79
Sc: +1.81 ± 0.04, nominal charge +3, volume 11.2
Ga: +1.01 ± 0.03, nominal charge +3, volume 17.2
Fe: +0.73 ± 0.05, nominal charge +3, volume 11.8
Co: +0.37 ± 0.02, nominal charge +3, volume 11.6
H: -0.58 ± 0.01, nominal charge -1, volume 14.3, sites from -0.76 to -0.40
Nominal charges are assumed with the formula, for every polymorph alike, and need not be this structure's oxidation states

Hirshfeld charges (e), as each element's mean
Cs +0.35, Sc +0.28, Ga +0.15, Fe -0.18, Co -0.21, H -0.20

Least density on the line between neighbours (e/Å³), as a mean, with their mean distance and the ELF there
Co–H: 0.75 at 1.55 Å, ELF 0.35
Ga–H: 0.73 at 1.60 Å, ELF 0.55
Fe–H: 0.65 at 1.62 Å, ELF 0.37
Sc–H: 0.32 at 2.06 Å, ELF 0.28
Sc–Co: 0.28 at 2.58 Å, ELF 0.13
Cs–H: 0.07 at 3.12 Å, ELF 0.07
Cs–Cs: 0.03 at 4.06 Å, ELF 0.01

Range of the smooth density's electrostatic energy at the nuclei, among each element's sites (eV; not core levels: no exchange, correlation or one-centre terms)
Cs 0.99, Sc 0.00, Ga 0.00, Fe 0.00, Co 0.00, H 3.70

Moments of 0.1 μB or more, in spheres (radii Fe 0.72 Å; the spin outside is missed, so projected moments can be larger)
Fe +0.89

Wall time and hardware
r²SCAN+rVV10+U, self-consistent (for the charges), in VASP at 600 eV, 48 atoms of S47 (P1), 8 k-points, 160 bands: 2273 s on 16 CPU cores (AMD EPYC)
r²SCAN+rVV10+U, ELF of converged orbitals (for the charges), in VASP at 600 eV, 48 atoms of S47 (P1), 8 k-points, 160 bands: 21 s on 16 CPU cores (AMD EPYC)
r²SCAN+U, self-consistent (for the charges' error bars), in VASP at 500 eV, 48 atoms of S47 (P1), 2 k-points, 160 bands: 439 s on 16 CPU cores (AMD EPYC)
HSE06, self-consistent from converged r²SCAN+U orbitals (for the charges' error bars), in VASP at 500 eV, 48 atoms of S47 (P1), 2 k-points, 152 bands: 690 s on 16 CPU cores (AMD EPYC)
Bader basins in critic2, 48 atoms of S47 (P1), grid 108×216×250: 26.1 s with 16 CPU threads (AMD EPYC)
Hirshfeld charges in critic2, 48 atoms of S47 (P1), grid 108×216×250: 51.9 s with 16 CPU threads (AMD EPYC)
